# A pull to the peak of the stress for F2-1: Si3Sn2Se9O

Its self-consistent runs, the preliminary ones and those for corrections included. Energies and band edges depend on the cutoff and k-points, and different programs and functionals share no zero. A gap that is reported also takes in k-points off these meshes
| Program | Functional | Cutoff (eV) | Cell | Å³/atom | k-points | Energy (eV) | Band edges on its mesh (eV) | Pressure (GPa) | Largest force (eV/Å) |
| --- | --- | --- | --- | --- | --- | --- | --- | --- | --- |
| Our DFT code | r2scan+rvv10 | 500 | Sn8Si12O4Se36 | 26.769 | 4 | −255425.21688 | 5.2147 7.0594 | 0.000 | 0.0018 |
| Our DFT code | r2scan+rvv10 | 500 | Sn8Si12O4Se36 | 26.769 | 11 | −255425.21908 | 5.2147 6.9900 | 0.000 | 0.0024 |
| Our DFT code | r2scan+rvv10 | 500 | Sn8Si12O4Se36 | 26.885 | 6 | −255425.20453 | 5.1687 6.9192 | −0.165 | 0.0003 |
| Our DFT code | r2scan+rvv10 | 500 | Sn8Si12O4Se36 | 27.155 | 6 | −255425.17489 | 5.0315 6.8024 | −0.388 | 0.0017 |
| Our DFT code | r2scan+rvv10 | 500 | Sn8Si12O4Se36 | 27.155 | 6 | −255425.17521 | 5.0480 6.8032 | −0.383 | 0.0018 |
| Our DFT code | r2scan+rvv10 | 500 | Sn8Si12O4Se36 | 26.884 | 6 | −255425.19241 | 5.1672 6.9189 | −0.163 | 0.0016 |
| Our DFT code | r2scan+rvv10 | 500 | Sn8Si12O4Se36 | 26.770 | 6 | −255425.20649 | 5.2259 6.9693 | −0.067 | 0.0018 |
| Our DFT code | r2scan+rvv10 | 500 | Sn8Si12O4Se36 | 26.751 | 6 | −255425.04529 | 5.2682 6.9171 | −0.263 | 0.0010 |
| Our DFT code | r2scan+rvv10 | 500 | Sn8Si12O4Se36 | 26.793 | 6 | −255425.04560 | 5.2468 6.8986 | −0.300 | 0.0017 |
| Our DFT code | r2scan+rvv10 | 500 | Sn8Si12O4Se36 | 26.772 | 6 | −255424.51647 | 5.2922 6.8289 | −0.607 | 0.0005 |
| Our DFT code | r2scan+rvv10 | 500 | Sn8Si12O4Se36 | 26.815 | 6 | −255424.51676 | 5.2712 6.8103 | −0.644 | 0.0006 |
| Our DFT code | r2scan+rvv10 | 500 | Sn8Si12O4Se36 | 26.781 | 6 | −255423.59957 | 5.3238 6.7532 | −0.975 | 0.0008 |
| Our DFT code | r2scan+rvv10 | 500 | Sn8Si12O4Se36 | 26.861 | 6 | −255423.60057 | 5.2840 6.7175 | −1.044 | 0.0019 |
| Our DFT code | r2scan+rvv10 | 500 | Sn8Si12O4Se36 | 26.857 | 6 | −255422.26307 | 5.3428 6.6541 | −1.421 | 0.0073 |
| Our DFT code | r2scan+rvv10 | 500 | Sn8Si12O4Se36 | 26.941 | 6 | −255422.26420 | 5.3003 6.6170 | −1.491 | 0.0095 |
| Our DFT code | r2scan+rvv10 | 500 | Sn8Si12O4Se36 | 26.975 | 6 | −255420.48709 | 5.3545 6.4897 | −1.911 | 0.0065 |
| Our DFT code | r2scan+rvv10 | 500 | Sn8Si12O4Se36 | 27.050 | 6 | −255420.48802 | 5.3171 6.4551 | −1.975 | 0.0076 |
| Our DFT code | r2scan+rvv10 | 500 | Sn8Si12O4Se36 | 27.117 | 6 | −255418.28467 | 5.3712 6.1881 | −2.422 | 0.0041 |
| Our DFT code | r2scan+rvv10 | 500 | Sn8Si12O4Se36 | 27.117 | 9 | −255418.28874 | 5.3715 6.1883 | −2.422 | 0.0048 |
| Our DFT code | r2scan+rvv10 | 500 | Sn8Si12O4Se36 | 27.143 | 9 | −255415.73418 | 5.4698 5.8951 | −2.793 | 0.0042 |
| Our DFT code | r2scan+rvv10 | 500 | Sn8Si12O4Se36 | 27.172 | 9 | −255415.73533 | 5.4613 5.8781 | −2.815 | 0.0072 |
| Our DFT code | r2scan+rvv10 | 500 | Sn8Si12O4Se36 | 27.188 | 9 | −255415.44630 | 5.5885 6.3139 | −1.088 | 0.0088 |
| Our DFT code | r2scan+rvv10 | 500 | Sn8Si12O4Se36 | 27.710 | 9 | −255415.72441 | 5.3473 6.1310 | −1.438 | 0.0096 |
| Our DFT code | r2scan+rvv10 | 500 | Sn8Si12O4Se36 | 28.034 | 9 | −255416.11862 | 5.0778 6.0726 | −1.263 | 0.0075 |
| Our DFT code | r2scan+rvv10 | 500 | Sn8Si12O4Se36 | 28.283 | 9 | −255416.19213 | 4.9764 5.9910 | −1.241 | 0.0090 |
| Our DFT code | r2scan+rvv10 | 500 | Sn8Si12O4Se36 | 28.255 | 6 | −255416.19975 | 4.9724 6.0116 | −1.254 | 0.0029 |
| Our DFT code | r2scan+rvv10 | 500 | Sn8Si12O4Se36 | 27.149 | 9 | −255417.04732 | 5.4177 6.0348 | −2.636 | 0.0034 |
| Our DFT code | r2scan+rvv10 | 500 | Sn8Si12O4Se36 | 27.185 | 9 | −255414.38924 | 5.4913 5.7336 | −2.891 | 0.0114 |
| Our DFT code | r2scan+rvv10 | 500 | Sn8Si12O4Se36 | 27.141 | 9 | −255416.14929 | 5.6029 6.2928 | −0.982 | 0.0068 |
| Our DFT code | r2scan+rvv10 | 500 | Sn8Si12O4Se36 | 27.199 | 9 | −255416.37910 | 5.5647 6.2934 | −0.976 | 0.0090 |
| Our DFT code | r2scan+rvv10 | 500 | Sn8Si12O4Se36 | 27.958 | 9 | −255416.71095 | 5.0786 5.9890 | −1.215 | 0.0104 |
| Our DFT code | r2scan+rvv10 | 500 | Sn8Si12O4Se36 | 28.095 | 9 | −255416.76445 | 5.0541 6.0363 | −1.162 | 0.0068 |
| Our DFT code | r2scan+rvv10 | 500 | Sn8Si12O4Se36 | 28.426 | 9 | −255416.76558 | 4.9787 5.9681 | −1.383 | 0.0098 |
| Our DFT code | r2scan+rvv10 | 500 | Sn8Si12O4Se36 | 28.219 | 9 | −255416.78783 | 5.0267 6.0260 | −1.233 | 0.0024 |
| Our DFT code | r2scan+rvv10 | 500 | Sn8Si12O4Se36 | 28.264 | 9 | −255416.79050 | 5.0207 6.0227 | −1.286 | 0.0062 |
| Our DFT code | r2scan+rvv10 | 500 | Sn8Si12O4Se36 | 28.295 | 6 | −255416.79487 | 5.0182 6.0184 | −1.327 | 0.0112 |
| Our DFT code | r2scan+rvv10 | 500 | Sn8Si12O4Se36 | 28.274 | 6 | −255416.79572 | 5.0263 6.0272 | −1.319 | 0.0051 |
| Our DFT code | r2scan+rvv10 | 500 | Sn8Si12O4Se36 | 28.234 | 6 | −255416.79618 | 5.0441 6.0425 | −1.304 | 0.0069 |
| Our DFT code | r2scan+rvv10 | 500 | Sn8Si12O4Se36 | 28.234 | 9 | −255416.79272 | 5.0440 6.0424 | −1.303 | 0.0091 |
| Our DFT code | r2scan+rvv10 | 500 | Sn8Si12O4Se36 | 27.162 | 9 | −255416.39839 | 5.4388 5.9552 | −2.733 | 0.0076 |
| Our DFT code | r2scan+rvv10 | 500 | Sn8Si12O4Se36 | 27.180 | 9 | −255415.06294 | 5.4803 5.8016 | −2.876 | 0.0065 |
